# Phonons of Tm in DFT: CeTm3Ga2

Calculated with VASP (r²SCAN+rVV10) and phonopy.

## The displacements

| Run | Atom | Displacement (Å) | Energy above the undisplaced cell (meV) | Restoring force over displacement (eV/Å²) | Electronic steps |
| --- | --- | --- | --- | --- | --- |
| 1 | Tm 1 | −0.0130 −0.0113 −0.0101 | 0.96 | 4.445 | 16 |
| 2 | Tm 1 | 0.0130 0.0113 0.0101 | 0.87 | 4.300 | 14 |

## The run that the report quotes

```
DAV:  10    -0.111609725148E+04   -0.94002E-05   -0.54034E-04  8992   0.736E-02    0.380E-02
DAV:  11    -0.111609726547E+04   -0.13993E-04   -0.97827E-05  8960   0.349E-02    0.191E-02
DAV:  12    -0.111609727863E+04   -0.13158E-04   -0.22505E-05  8680   0.160E-02    0.103E-02
DAV:  13    -0.111609727475E+04    0.38830E-05   -0.55006E-06  6536   0.964E-03    0.487E-03
DAV:  14    -0.111609727126E+04    0.34883E-05   -0.20782E-06  4400   0.522E-03    0.263E-03
DAV:  15    -0.111609727318E+04   -0.19160E-05   -0.68886E-07  4248   0.475E-03    0.142E-03
DAV:  16    -0.111609727290E+04    0.27522E-06   -0.31135E-07  4200   0.288E-03
   1 F= -.11160973E+04 E0= -.11159636E+04  d E =-.267387E+00
```

```
  FREE ENERGIE OF THE ION-ELECTRON SYSTEM (eV)
  ---------------------------------------------------
  free  energy   TOTEN  =     -1116.09727290 eV

  energy  without entropy=    -1115.82988552  energy(sigma->0) =    -1115.96357921
 POSITION                                       TOTAL-FORCE (eV/Angst)
 -----------------------------------------------------------------------------------
     -0.01304    -10.24036      1.36328         0.062304      0.048372      0.040166
    -10.63036    -10.22906      1.37339        -0.007032      0.000236     -0.002743
     -7.08690    -10.22906      1.37339         0.006412     -0.002028     -0.004785
     -3.54345    -10.22906      1.37339        -0.004469     -0.003470     -0.002674
     -1.77173     -7.16034      1.37339         0.002984     -0.001837     -0.003480
      1.77173     -7.16034      1.37339        -0.000455     -0.014740     -0.003639
     -1.77173    -13.29778      6.86697         0.002835     -0.002402     -0.005067
     -5.31518     -7.16034      1.37339         0.004446     -0.001259     -0.005370
     -3.54345     -4.09163      1.37339         0.004375     -0.000690     -0.006030
     -0.00000     -4.09163      1.37339         0.006307     -0.003716     -0.003887
     -3.54345    -10.22906      6.86697         0.004360     -0.000913     -0.005819
      0.00000    -10.22906      6.86697         0.007014      0.000714      0.005646
     -5.31518    -13.29778      1.37339         0.003329     -0.002469     -0.005423
     -1.77173    -13.29778      1.37339        -0.005066     -0.011059     -0.003376
     -5.31518     -7.16034     -4.12018         0.006937     -0.006306     -0.003332
     -8.85863    -13.29778      1.37339         0.004240     -0.001007     -0.005439
     -5.31518     -5.11453     -1.37339        -0.012746      0.003355     -0.007912
     -1.77173     -5.11453     -1.37339        -0.006809      0.001318      0.003345
     -5.31518    -11.25197      4.12018        -0.005436      0.000241      0.006491
     -1.77173    -11.25197      4.12018        -0.007562     -0.000474      0.002937
      0.00000     -8.18325      4.12018        -0.005451     -0.008451     -0.010994
      3.54345     -8.18325      4.12018        -0.003135      0.001536      0.005547
     -7.08690     -8.18325      4.12018        -0.003886      0.003692      0.005719
     -3.54345     -8.18325      4.12018        -0.004104      0.001104      0.004111
     -1.77173     -5.11453      4.12018        -0.004365      0.000367      0.005087
      1.77173     -5.11453      4.12018        -0.007436     -0.000716      0.002269
      5.31518     -5.11453      4.12018        -0.016630     -0.005997     -0.014194
     -5.31518     -5.11453      4.12018        -0.004333     -0.001316     -0.002940
     -3.54345    -14.32069      4.12018        -0.004216      0.002262      0.004999
     -7.08690     -8.18325     -1.37339        -0.003992      0.002375      0.004535
     -3.54345     -8.18325     -1.37339        -0.003210      0.002204      0.006385
     -7.08690    -14.32069      4.12018        -0.005214      0.001074     -0.000135
 -----------------------------------------------------------------------------------
    total drift:                                0.000002     -0.000047     -0.000059
```

## Frequencies at the wave vectors that the supercell holds, in THz

(0.250, 0.375, 0.500): 1.33 1.33 2.88 2.88 3.07 3.07

(−0.250, 0.375, 0.000): 1.67 1.73 2.40 2.91 3.05 3.58

(−0.250, 0.125, 0.500): 1.67 1.67 2.07 2.07 2.74 2.74

(0.000, 0.500, 0.000): 1.75 2.09 3.01 3.19 3.37 3.37

(0.500, 0.000, 0.500): 1.79 1.79 2.35 2.35 3.17 3.17

(0.000, −0.250, 0.500): 1.90 1.90 1.97 1.97 2.86 2.86

(0.500, −0.250, 0.000): 2.14 2.24 2.47 3.13 3.17 3.31
